# Searches of neighbouring compositions: GdTc4Pt12

DFT here is VASP in r²SCAN+rVV10. “The potential” is a learned interatomic potential.

GdTc3Pt14, as DFT relaxed it:
Cm; a 11.859, b 3.919, c 11.951, α 90.0, β 90.1, γ 90.0
Gd 2a 0.332 0.500 0.338
Tc 2a 0.488 0.500 0.834
Tc 2a 0.336 0.500 0.687
Tc 2a 0.342 0.000 0.833
Pt 2a 0.173 0.000 0.680
Pt 2a 0.163 0.000 0.340
Pt 2a 0.002 0.000 0.166
Pt 2a 0.500 0.500 0.514
Pt 2a 0.169 0.000 0.995
Pt 2a 0.164 0.500 0.163
Pt 2a 0.166 0.500 0.836
Pt 2a 0.164 0.500 0.515
Pt 2a 0.334 0.500 0.995
Pt 2a 0.494 0.000 0.677
Pt 2a 0.001 0.500 0.341
Pt 2a 0.334 0.000 0.164
Pt 2a 0.332 0.000 0.516
Pt 2a 0.498 0.000 0.994
Gd has 14 neighbours at 2.80–3.92 Å; Tc has 12 neighbours at 2.51–2.89 Å; Pt has 4 to 12 neighbours at 2.59–2.92 Å, not counting longer bonds.

The relaxation of GdTc3Pt14 on the coarser k-mesh, printed by the script:
step   energy/eV  volume/Å³  force/(eV/Å)  pressure/GPa  cycles
   1  -838.61033    276.696        0.5727         0.487      59
   2  -838.64516    277.595        0.0888         0.145      17
   3  -838.64596    277.723        0.0096        -0.072      20

VASP's OSZICAR for GdTc3Pt14, on the final 9×6×3 k-mesh:
DAV:   2    -0.439209648968E+03   -0.52585E+04   -0.50307E+04 65340   0.862E+02
DAV:   3    -0.100895819056E+04   -0.56975E+03   -0.51829E+03 77715   0.266E+02
DAV:   4    -0.105873606591E+04   -0.49778E+02   -0.47415E+02 86670   0.874E+01
DAV:   5    -0.106091755616E+04   -0.21815E+01   -0.21548E+01 93285   0.178E+01
DAV:   6    -0.106102406901E+04   -0.10651E+00   -0.10627E+00101280   0.338E+00    0.319E+02
DAV:   7    -0.885326685732E+03    0.17570E+03   -0.29157E+02 84705   0.133E+02    0.229E+02
DAV:   8    -0.105530780330E+04   -0.16998E+03   -0.99803E+01 85050   0.486E+01    0.240E+02
DAV:   9    -0.960851931641E+03    0.94456E+02   -0.99876E+01 69990   0.302E+01    0.419E+02
DAV:  10    -0.963368624477E+03   -0.25167E+01   -0.10400E+01 73395   0.873E+00    0.503E+02
DAV:  11    -0.895294918262E+03    0.68074E+02   -0.26300E+01 78900   0.176E+01    0.204E+02
DAV:  12    -0.841800231358E+03    0.53495E+02   -0.85946E+01 78960   0.438E+01    0.108E+02
DAV:  13    -0.850400772526E+03   -0.86005E+01   -0.35729E+01 73815   0.186E+01    0.132E+02
DAV:  14    -0.843969686204E+03    0.64311E+01   -0.19536E+00 85785   0.136E+01    0.110E+02
DAV:  15    -0.832960466625E+03    0.11009E+02   -0.98296E-01 86175   0.238E+01    0.935E+01
DAV:  16    -0.836685908648E+03   -0.37254E+01   -0.15371E+00 80355   0.986E+00    0.978E+01
DAV:  17    -0.834427856402E+03    0.22581E+01   -0.19863E+01 82470   0.118E+01    0.634E+01
DAV:  18    -0.837714776448E+03   -0.32869E+01   -0.32306E+00 77295   0.113E+01    0.681E+01
DAV:  19    -0.835646952326E+03    0.20678E+01   -0.22227E+00 82500   0.742E+00    0.529E+01
DAV:  20    -0.833851439844E+03    0.17955E+01   -0.14875E+01 75345   0.151E+01    0.459E+01
DAV:  21    -0.834532730353E+03   -0.68129E+00   -0.21298E-01 79365   0.285E+00    0.505E+01
DAV:  22    -0.835027554561E+03   -0.49482E+00   -0.27597E-02 90405   0.204E+00    0.479E+01
DAV:  23    -0.836008108890E+03   -0.98055E+00   -0.73679E-02 74760   0.461E+00    0.402E+01
DAV:  24    -0.836784178527E+03   -0.77607E+00   -0.98724E-02 80190   0.484E+00    0.309E+01
DAV:  25    -0.837168219759E+03   -0.38404E+00   -0.57722E-02 84060   0.243E+00    0.247E+01
DAV:  26    -0.837790034626E+03   -0.62181E+00   -0.45376E-02 79170   0.259E+00    0.194E+01
DAV:  27    -0.838354351712E+03   -0.56432E+00   -0.46172E-02 76965   0.249E+00    0.129E+01
DAV:  28    -0.838420446533E+03   -0.66095E-01   -0.21884E-02 82305   0.181E+00    0.122E+01
DAV:  29    -0.838429532878E+03   -0.90863E-02   -0.27143E-03 84975   0.222E-01    0.129E+01
DAV:  30    -0.838460519108E+03   -0.30986E-01   -0.10132E-03 76275   0.610E-01    0.120E+01
DAV:  31    -0.838676938341E+03   -0.21642E+00   -0.30823E-02 76545   0.327E+00    0.565E+00
DAV:  32    -0.838701092862E+03   -0.24155E-01   -0.93770E-03 83340   0.414E-01    0.406E+00
DAV:  33    -0.838682402265E+03    0.18691E-01   -0.27249E-03 81360   0.849E-01    0.434E+00
DAV:  34    -0.838695367585E+03   -0.12965E-01   -0.10338E-03 79230   0.223E-01    0.429E+00
DAV:  35    -0.838704764816E+03   -0.93972E-02   -0.42894E-04 90840   0.171E-01    0.410E+00
DAV:  36    -0.838702962389E+03    0.18024E-02   -0.41501E-04 73185   0.299E-01    0.429E+00
DAV:  37    -0.838712334589E+03   -0.93722E-02   -0.12452E-03 78825   0.306E-01    0.414E+00
DAV:  38    -0.838716030744E+03   -0.36962E-02   -0.37631E-03 80985   0.631E-01    0.352E+00
DAV:  39    -0.838714791942E+03    0.12388E-02   -0.18940E-03 85065   0.366E-01    0.352E+00
DAV:  40    -0.838716223077E+03   -0.14311E-02   -0.40543E-04 74820   0.191E-01    0.389E+00
DAV:  41    -0.838712233080E+03    0.39900E-02   -0.15835E-03 71520   0.579E-01    0.326E+00
DAV:  42    -0.838709541817E+03    0.26913E-02   -0.11926E-03 74790   0.320E-01    0.288E+00
DAV:  43    -0.838707972736E+03    0.15691E-02   -0.39314E-04 82770   0.181E-01    0.258E+00
DAV:  44    -0.838705461970E+03    0.25108E-02   -0.59872E-04 68130   0.376E-01    0.244E+00
DAV:  45    -0.838704176137E+03    0.12858E-02   -0.36810E-04 77250   0.202E-01    0.241E+00
DAV:  46    -0.838703397830E+03    0.77831E-03   -0.12161E-04 66585   0.115E-01    0.191E+00
DAV:  47    -0.838702582317E+03    0.81551E-03   -0.10189E-04 71520   0.939E-02    0.143E+00
DAV:  48    -0.838702221377E+03    0.36094E-03   -0.39242E-05 60630   0.645E-02    0.980E-01
DAV:  49    -0.838701587670E+03    0.63371E-03   -0.53964E-05 63945   0.950E-02    0.758E-01
DAV:  50    -0.838700830007E+03    0.75766E-03   -0.72885E-05 63180   0.123E-01    0.757E-01
DAV:  51    -0.838700356992E+03    0.47302E-03   -0.57906E-05 61110   0.913E-02    0.736E-01
DAV:  52    -0.838697928852E+03    0.24281E-02   -0.91413E-04 80865   0.488E-01    0.558E-01
DAV:  53    -0.838695839385E+03    0.20895E-02   -0.15329E-03 70830   0.556E-01    0.535E-01
DAV:  54    -0.838695218271E+03    0.62111E-03   -0.64769E-04 82305   0.209E-01    0.284E-01
DAV:  55    -0.838695229792E+03   -0.11520E-04   -0.77399E-05 54795   0.169E-02    0.276E-01
DAV:  56    -0.838695147891E+03    0.81900E-04   -0.47618E-06 47715   0.270E-02    0.296E-01
DAV:  57    -0.838693966515E+03    0.11814E-02   -0.84847E-04 64695   0.479E-01    0.852E-01
DAV:  58    -0.838693865587E+03    0.10093E-03   -0.24188E-04 79215   0.978E-02    0.365E-01
DAV:  59    -0.838693838450E+03    0.27137E-04   -0.16296E-05 49230   0.266E-02    0.365E-01
DAV:  60    -0.838693833367E+03    0.50826E-05   -0.24343E-06 36975   0.710E-03
   1 F= -.83869383E+03 E0= -.83866428E+03  d E =-.591073E-01  mag=    -7.0184

GdTc4Pt11, as DFT relaxed it:
P4mm; a 3.903, b 3.903, c 16.126, α 90.0, β 90.0, γ 90.0
Gd 1b 0.500 0.500 0.625
Tc 1b 0.500 0.500 0.886
Tc 1a 0.000 0.000 0.882
Tc 2c 0.500 0.000 0.247
Pt 1b 0.500 0.500 0.131
Pt 1a 0.000 0.000 0.365
Pt 1a 0.000 0.000 0.626
Pt 2c 0.500 0.000 0.999
Pt 2c 0.000 0.500 0.491
Pt 1b 0.500 0.500 0.361
Pt 1a 0.000 0.000 0.132
Pt 2c 0.000 0.500 0.767
Gd has 16 neighbours at 2.76–3.90 Å; Tc has 12 neighbours at 2.67–2.76 Å; Pt has 4 to 12 neighbours at 2.67–3.01 Å, not counting longer bonds.

The relaxation of GdTc4Pt11 on the coarser k-mesh, printed by the script:
step   energy/eV  volume/Å³  force/(eV/Å)  pressure/GPa  cycles
   1  -711.58142    245.353        0.3293         0.233      31
   2   -711.6043    245.964         0.023        -0.342      17
   3  -711.60504    245.651         0.009         0.011      19
   4  -711.54089    245.652        0.1105         0.037      84
   5  -711.54331     245.61        0.0163         0.107      17
   6  -711.54347    245.713        0.0016         -0.06      23

VASP's OSZICAR for GdTc4Pt11, on the final 9×9×2 k-mesh:
DAV:  19    -0.712659667006E+03   -0.66472E+00   -0.40480E-01 27870   0.163E+00    0.665E+01
DAV:  20    -0.712451828943E+03    0.20784E+00   -0.95216E-02 25140   0.638E-01    0.661E+01
DAV:  21    -0.712510041819E+03   -0.58213E-01   -0.12793E-02 27550   0.457E-01    0.660E+01
DAV:  22    -0.712004182046E+03    0.50586E+00   -0.11018E+00 27720   0.307E+00    0.551E+01
DAV:  23    -0.711099104921E+03    0.90508E+00   -0.21966E+00 29150   0.632E+00    0.370E+01
DAV:  24    -0.709968797603E+03    0.11303E+01   -0.83019E-01 27560   0.968E+00    0.160E+01
DAV:  25    -0.710200300188E+03   -0.23150E+00   -0.49655E-01 28490   0.762E+00    0.140E+01
DAV:  26    -0.710982823188E+03   -0.78252E+00   -0.30265E-01 26800   0.555E+00    0.189E+01
DAV:  27    -0.711144147362E+03   -0.16132E+00   -0.12720E-01 28930   0.411E+00    0.223E+01
DAV:  28    -0.711318481489E+03   -0.17433E+00   -0.52748E-02 30780   0.274E+00    0.158E+01
DAV:  29    -0.711326231370E+03   -0.77499E-02   -0.19705E-02 28230   0.918E-01    0.151E+01
DAV:  30    -0.711323840180E+03    0.23912E-02   -0.58557E-03 30120   0.595E-01    0.152E+01
DAV:  31    -0.711445148073E+03   -0.12131E+00   -0.21945E-02 25920   0.205E+00    0.134E+01
DAV:  32    -0.711522037321E+03   -0.76889E-01   -0.13894E-02 28460   0.128E+00    0.106E+01
DAV:  33    -0.711517971592E+03    0.40657E-02   -0.38332E-03 27630   0.454E-01    0.966E+00
DAV:  34    -0.711533038522E+03   -0.15067E-01   -0.11278E-03 26640   0.334E-01    0.913E+00
DAV:  35    -0.711542816319E+03   -0.97778E-02   -0.62049E-02 25840   0.265E+00    0.492E+00
DAV:  36    -0.711547993318E+03   -0.51770E-02   -0.42152E-03 28120   0.303E-01    0.428E+00
DAV:  37    -0.711522155207E+03    0.25838E-01   -0.23642E-03 26560   0.620E-01    0.452E+00
DAV:  38    -0.711453875101E+03    0.68280E-01   -0.12663E-02 26050   0.140E+00    0.412E+00
DAV:  39    -0.711418539296E+03    0.35336E-01   -0.37246E-02 27170   0.276E+00    0.544E+00
DAV:  40    -0.711328714406E+03    0.89825E-01   -0.27749E-02 27990   0.149E+00    0.626E+00
DAV:  41    -0.711359232760E+03   -0.30518E-01   -0.59173E-03 28470   0.823E-01    0.639E+00
DAV:  42    -0.711375825022E+03   -0.16592E-01   -0.20286E-03 28230   0.380E-01    0.601E+00
DAV:  43    -0.711339496415E+03    0.36329E-01   -0.32469E-03 25750   0.654E-01    0.595E+00
DAV:  44    -0.711352920483E+03   -0.13424E-01   -0.15783E-03 26210   0.636E-01    0.609E+00
DAV:  45    -0.711352912180E+03    0.83028E-05   -0.28403E-04 24220   0.231E-01    0.575E+00
DAV:  46    -0.711342623888E+03    0.10288E-01   -0.21312E-03 25210   0.775E-01    0.554E+00
DAV:  47    -0.711338524476E+03    0.40994E-02   -0.63613E-04 25730   0.170E-01    0.492E+00
DAV:  48    -0.711338341996E+03    0.18248E-03   -0.54024E-05 18510   0.209E-02    0.490E+00
DAV:  49    -0.711339122034E+03   -0.78004E-03   -0.37288E-06 14400   0.159E-02    0.490E+00
DAV:  50    -0.711336805053E+03    0.23170E-02   -0.34152E-05 18630   0.105E-01    0.486E+00
DAV:  51    -0.711340935871E+03   -0.41308E-02   -0.59308E-05 19240   0.126E-01    0.482E+00
DAV:  52    -0.711376970876E+03   -0.36035E-01   -0.39082E-03 26950   0.655E-01    0.466E+00
DAV:  53    -0.711492309688E+03   -0.11534E+00   -0.18981E-02 25950   0.145E+00    0.526E+00
DAV:  54    -0.711523838401E+03   -0.31529E-01   -0.11697E-02 28410   0.113E+00    0.525E+00
DAV:  55    -0.711546674032E+03   -0.22836E-01   -0.81484E-03 28850   0.107E+00    0.617E+00
DAV:  56    -0.711559553884E+03   -0.12880E-01   -0.31175E-03 27630   0.396E-01    0.692E+00
DAV:  57    -0.711557531481E+03    0.20224E-02   -0.51447E-04 28050   0.100E-01    0.653E+00
DAV:  58    -0.711560344400E+03   -0.28129E-02   -0.19920E-04 24270   0.149E-01    0.612E+00
DAV:  59    -0.711563669360E+03   -0.33250E-02   -0.38016E-04 23190   0.220E-01    0.537E+00
DAV:  60    -0.711564751638E+03   -0.10823E-02   -0.12546E-04 22360   0.115E-01    0.519E+00
DAV:  61    -0.711566709850E+03   -0.19582E-02   -0.10068E-04 23170   0.120E-01    0.504E+00
DAV:  62    -0.711579870764E+03   -0.13161E-01   -0.12279E-02 26010   0.139E+00    0.479E+00
DAV:  63    -0.711580069331E+03   -0.19857E-03   -0.16902E-03 20610   0.102E-01    0.505E+00
DAV:  64    -0.711579629889E+03    0.43944E-03   -0.31511E-04 26900   0.194E-01    0.454E+00
DAV:  65    -0.711577771219E+03    0.18587E-02   -0.30697E-03 26370   0.812E-01    0.278E+00
DAV:  66    -0.711576708344E+03    0.10629E-02   -0.19481E-03 28400   0.450E-01    0.247E+00
DAV:  67    -0.711572188175E+03    0.45202E-02   -0.11466E-02 27090   0.176E+00    0.189E+00
DAV:  68    -0.711572596126E+03   -0.40795E-03   -0.33116E-03 24110   0.128E-01    0.219E+00
DAV:  69    -0.711572833972E+03   -0.23785E-03   -0.28691E-04 28260   0.711E-02    0.173E+00
DAV:  70    -0.711573035638E+03   -0.20167E-03   -0.27843E-04 27180   0.821E-02    0.132E+00
DAV:  71    -0.711573171891E+03   -0.13625E-03   -0.27176E-04 26760   0.104E-01    0.124E+00
DAV:  72    -0.711573178124E+03   -0.62329E-05   -0.88685E-05 26050   0.654E-02    0.135E+00
DAV:  73    -0.711573191217E+03   -0.13093E-04   -0.17333E-05 17580   0.266E-02    0.144E+00
DAV:  74    -0.711573178315E+03    0.12903E-04   -0.72714E-05 26990   0.509E-02    0.164E+00
DAV:  75    -0.711573158018E+03    0.20297E-04   -0.48220E-05 22120   0.712E-02    0.129E+00
DAV:  76    -0.711573150753E+03    0.72649E-05   -0.17717E-05 17900   0.353E-02    0.117E+00
DAV:  77    -0.711573151394E+03   -0.64110E-06   -0.51279E-06 12850   0.168E-02
   1 F= -.71157315E+03 E0= -.71154342E+03  d E =-.594671E-01  mag=     7.0633

GdTc3Pt10, as DFT relaxed it:
Cmm2; a 3.913, b 27.958, c 7.950, α 90.0, β 90.0, γ 90.0
Gd 2a 0.000 0.000 0.999
Gd 2a 0.000 0.000 0.500
Tc 4e 0.000 0.850 0.509
Tc 4e 0.500 0.790 0.503
Tc 4e 0.500 0.853 0.733
Pt 4e 0.500 0.650 0.992
Pt 4e 0.000 0.716 0.995
Pt 4e 0.500 0.922 0.500
Pt 4e 0.000 0.920 0.747
Pt 4e 0.000 0.578 0.996
Pt 4e 0.500 0.578 0.249
Pt 4e 0.000 0.785 0.737
Pt 2b 0.500 0.000 0.251
Pt 4e 0.500 0.715 0.264
Pt 4e 0.000 0.647 0.255
Pt 2b 0.500 0.000 0.749
Gd has 14 neighbours at 2.78–3.91 Å; Tc has 12 neighbours at 2.55–2.95 Å; Pt has 4 to 12 neighbours at 2.58–2.99 Å, not counting longer bonds.

The relaxation of GdTc3Pt10 on the coarser k-mesh, printed by the script:
step    energy/eV  volume/Å³  force/(eV/Å)  pressure/GPa  cycles
   1  -1268.27929    433.385        0.5359         0.143      36
   2    -1268.342    434.519        0.1218         0.149      16
   3  -1268.34202    434.519        0.1147         0.202      31
   4  -1268.34343    434.776        0.0146         0.158      19
   5   -1268.3427    435.072        0.0138        -0.292      22
   6  -1268.34317    434.872        0.0038        -0.047      21

VASP's OSZICAR for GdTc3Pt10, on the final 9×4×3 k-mesh:
DAV:  26    -0.126546733825E+04    0.11141E+00   -0.39930E-02 58370   0.642E-01    0.510E+01
DAV:  27    -0.126544509233E+04    0.22246E-01   -0.59796E-03 76520   0.365E-01    0.492E+01
DAV:  28    -0.126524687908E+04    0.19821E+00   -0.53619E-01 63060   0.354E+00    0.508E+01
DAV:  29    -0.126542058134E+04   -0.17370E+00   -0.46859E-02 59245   0.148E+00    0.495E+01
DAV:  30    -0.126527315999E+04    0.14742E+00   -0.69382E-02 64040   0.305E+00    0.480E+01
DAV:  31    -0.126499496537E+04    0.27819E+00   -0.48129E-01 64740   0.202E+00    0.462E+01
DAV:  32    -0.126517192039E+04   -0.17696E+00   -0.28832E-02 59955   0.115E+00    0.461E+01
DAV:  33    -0.126431164840E+04    0.86027E+00   -0.13666E-01 62530   0.272E+00    0.482E+01
DAV:  34    -0.126652101268E+04   -0.22094E+01   -0.44193E+00 59640   0.751E+00    0.426E+01
DAV:  35    -0.126751414042E+04   -0.99313E+00   -0.22950E-01 67890   0.451E+00    0.379E+01
DAV:  36    -0.126771583790E+04   -0.20170E+00   -0.42869E-02 71080   0.144E+00    0.365E+01
DAV:  37    -0.126777351320E+04   -0.57675E-01   -0.10739E-02 66060   0.116E+00    0.353E+01
DAV:  38    -0.126778263271E+04   -0.91195E-02   -0.30316E-03 66000   0.344E-01    0.358E+01
DAV:  39    -0.126775347911E+04    0.29154E-01   -0.72356E-04 57050   0.222E-01    0.365E+01
DAV:  40    -0.126827645678E+04   -0.52298E+00   -0.49683E-01 62220   0.931E+00    0.227E+01
DAV:  41    -0.126811673805E+04    0.15972E+00   -0.30299E-01 68450   0.485E+00    0.205E+01
DAV:  42    -0.126817812362E+04   -0.61386E-01   -0.49876E-02 67060   0.894E-01    0.184E+01
DAV:  43    -0.126834652289E+04   -0.16840E+00   -0.20869E-02 66040   0.123E+00    0.136E+01
DAV:  44    -0.126850342260E+04   -0.15690E+00   -0.55715E-02 61230   0.224E+00    0.135E+01
DAV:  45    -0.126850717230E+04   -0.37497E-02   -0.10258E-02 69430   0.598E-01    0.893E+00
DAV:  46    -0.126846322562E+04    0.43947E-01   -0.54441E-03 68515   0.686E-01    0.780E+00
DAV:  47    -0.126846276438E+04    0.46124E-03   -0.35955E-03 65690   0.659E-01    0.717E+00
DAV:  48    -0.126844666848E+04    0.16096E-01   -0.30749E-03 66710   0.562E-01    0.658E+00
DAV:  49    -0.126845259656E+04   -0.59281E-02   -0.21270E-02 64830   0.187E+00    0.495E+00
DAV:  50    -0.126844160657E+04    0.10990E-01   -0.17555E-02 68740   0.123E+00    0.394E+00
DAV:  51    -0.126842883080E+04    0.12776E-01   -0.79621E-03 67840   0.970E-01    0.350E+00
DAV:  52    -0.126840617691E+04    0.22654E-01   -0.98849E-03 65590   0.134E+00    0.313E+00
DAV:  53    -0.126839390908E+04    0.12268E-01   -0.72331E-03 67010   0.695E-01    0.332E+00
DAV:  54    -0.126838198947E+04    0.11920E-01   -0.29475E-03 59770   0.751E-01    0.283E+00
DAV:  55    -0.126836426033E+04    0.17729E-01   -0.97999E-03 62000   0.138E+00    0.222E+00
DAV:  56    -0.126835919487E+04    0.50655E-02   -0.68714E-03 63200   0.566E-01    0.295E+00
DAV:  57    -0.126834451105E+04    0.14684E-01   -0.85919E-03 63050   0.113E+00    0.218E+00
DAV:  58    -0.126834422458E+04    0.28647E-03   -0.22752E-03 61310   0.191E-01    0.278E+00
DAV:  59    -0.126834612180E+04   -0.18972E-02   -0.72103E-04 57015   0.345E-01    0.321E+00
DAV:  60    -0.126834335241E+04    0.27694E-02   -0.12187E-03 56550   0.537E-01    0.240E+00
DAV:  61    -0.126833661400E+04    0.67384E-02   -0.73068E-03 59410   0.118E+00    0.168E+00
DAV:  62    -0.126832016398E+04    0.16450E-01   -0.10352E-01 64440   0.461E+00    0.235E+00
DAV:  63    -0.126832284951E+04   -0.26855E-02   -0.33027E-02 61470   0.354E-01    0.391E+00
DAV:  64    -0.126832306802E+04   -0.21851E-03   -0.18443E-03 63840   0.360E-01    0.246E+00
DAV:  65    -0.126832262762E+04    0.44041E-03   -0.76861E-04 62970   0.142E-01    0.195E+00
DAV:  66    -0.126832265294E+04   -0.25322E-04   -0.21691E-04 51410   0.175E-01    0.138E+00
DAV:  67    -0.126832246155E+04    0.19139E-03   -0.48073E-04 58640   0.261E-01    0.110E+00
DAV:  68    -0.126832216672E+04    0.29483E-03   -0.20196E-04 49945   0.916E-02    0.103E+00
DAV:  69    -0.126832205477E+04    0.11195E-03   -0.27122E-05 38230   0.348E-02    0.976E-01
DAV:  70    -0.126832209763E+04   -0.42859E-04   -0.78007E-06 29065   0.186E-02    0.974E-01
DAV:  71    -0.126832162036E+04    0.47727E-03   -0.54587E-05 42770   0.101E-01    0.848E-01
DAV:  72    -0.126832082876E+04    0.79159E-03   -0.24293E-04 56360   0.191E-01    0.702E-01
DAV:  73    -0.126832078456E+04    0.44198E-04   -0.75087E-05 38230   0.248E-02    0.737E-01
DAV:  74    -0.126832080906E+04   -0.24492E-04   -0.63801E-06 29980   0.156E-02    0.754E-01
DAV:  75    -0.126832072852E+04    0.80539E-04   -0.70228E-06 30500   0.426E-02    0.728E-01
DAV:  76    -0.126832056709E+04    0.16143E-03   -0.31088E-05 39400   0.665E-02    0.740E-01
DAV:  77    -0.126831598400E+04    0.45831E-02   -0.21245E-02 61465   0.203E+00    0.218E+00
DAV:  78    -0.126831655183E+04   -0.56783E-03   -0.58715E-03 53900   0.133E-01    0.224E+00
DAV:  79    -0.126831656195E+04   -0.10124E-04   -0.20996E-04 63360   0.636E-02    0.247E+00
DAV:  80    -0.126831652531E+04    0.36642E-04   -0.14279E-04 49750   0.936E-02    0.247E+00
DAV:  81    -0.126831650974E+04    0.15566E-04   -0.99204E-05 41790   0.106E-01    0.253E+00
DAV:  82    -0.126831648980E+04    0.19941E-04   -0.45662E-05 43180   0.296E-02    0.245E+00
DAV:  83    -0.126831648078E+04    0.90211E-05   -0.61032E-06 30050   0.190E-02    0.235E+00
DAV:  84    -0.126831647609E+04    0.46914E-05   -0.40700E-05 35530   0.767E-02
   1 F= -.12683165E+04 E0= -.12682817E+04  d E =-.695608E-01  mag=   -14.0731

TcPt3, as DFT relaxed it:
P4/mmm; a 2.729, b 2.729, c 7.947, α 90.0, β 90.0, γ 90.0
Tc 1c 0.500 0.500 0.000
Pt 2g 0.000 0.000 0.763
Pt 1d 0.500 0.500 0.500
Tc has 12 neighbours at 2.70–2.73 Å; Pt has 12 neighbours at 2.70–2.84 Å.

The relaxation of TcPt3 on the coarser k-mesh, printed by the script:
step   energy/eV  volume/Å³  force/(eV/Å)  pressure/GPa  cycles
   1  -179.88661     60.084        0.0393        -4.981      11
   2  -179.91072     58.908        0.0265         0.692      16
   3  -179.91162     59.039        0.0015         0.028      13
   4  -179.85906     59.039        0.1117         0.495      13
   5  -179.86202     59.179        0.0059        -0.029      14

VASP's OSZICAR for TcPt3, on the final 12×12×4 k-mesh:
       N       E                     dE             d eps       ncg     rms          rms(c)
DAV:   1    -0.179946668561E+03   -0.17995E+03   -0.10951E+00  9552   0.821E+00    0.970E+00
DAV:   2    -0.180009494024E+03   -0.62825E-01   -0.14872E+00 11144   0.700E+00    0.645E+00
DAV:   3    -0.179972615268E+03    0.36879E-01   -0.13581E+00 12264   0.799E+00    0.369E+00
DAV:   4    -0.179936138638E+03    0.36477E-01   -0.11065E+00 11752   0.580E+00    0.281E+00
DAV:   5    -0.179862683308E+03    0.73455E-01   -0.14839E-01 11328   0.274E+00    0.407E-01
DAV:   6    -0.179869199004E+03   -0.65157E-02   -0.12610E-02 11000   0.669E-01    0.382E-01
DAV:   7    -0.179869189249E+03    0.97547E-05   -0.64554E-04 10256   0.194E-01    0.264E-01
DAV:   8    -0.179869247290E+03   -0.58042E-04   -0.16227E-04  9384   0.889E-02    0.809E-02
DAV:   9    -0.179869215336E+03    0.31955E-04   -0.51496E-05  9680   0.565E-02    0.286E-02
DAV:  10    -0.179869212826E+03    0.25095E-05   -0.15173E-05  9624   0.241E-02    0.181E-02
DAV:  11    -0.179869213640E+03   -0.81385E-06   -0.13589E-06  5440   0.985E-03
   1 F= -.17986921E+03 E0= -.17986202E+03  d E =-.143818E-01

Tc2Pt7, as DFT relaxed it:
C2/m; a 11.721, b 3.860, c 6.230, α 90.0, β 108.2, γ 90.0
Tc 4i 0.677 0.000 0.497
Pt 2c 0.000 0.000 0.500
Pt 4i 0.886 0.000 0.826
Pt 4i 0.719 0.500 0.822
Pt 4i 0.553 0.000 0.822
Tc has 12 neighbours at 2.57–2.84 Å; Pt has 12 neighbours at 2.63–2.89 Å.

The relaxation of Tc2Pt7 on the coarser k-mesh, printed by the script:
step   energy/eV  volume/Å³  force/(eV/Å)  pressure/GPa  cycles
   1  -410.79949    135.712        0.2267        -3.944      12
   2  -410.82919    133.686        0.0195         0.417      17
   3  -410.82955    133.873        0.0027         0.035      16

VASP's OSZICAR for Tc2Pt7, on the final 9×6×6 k-mesh:
       N       E                     dE             d eps       ncg     rms          rms(c)
DAV:   1    -0.411269153172E+03   -0.41127E+03   -0.32012E+00 36664   0.103E+01    0.165E+01
DAV:   2    -0.412428452389E+03   -0.11593E+01   -0.74218E+00 41136   0.149E+01    0.117E+01
DAV:   3    -0.410905701144E+03    0.15228E+01   -0.67028E+00 41680   0.154E+01    0.657E+00
DAV:   4    -0.410861663492E+03    0.44038E-01   -0.70229E-01 37668   0.495E+00    0.169E+00
DAV:   5    -0.410858377574E+03    0.32859E-02   -0.96665E-02 36024   0.217E+00    0.668E-01
DAV:   6    -0.410860296881E+03   -0.19193E-02   -0.18643E-02 36440   0.813E-01    0.437E-01
DAV:   7    -0.410859920977E+03    0.37590E-03   -0.25519E-03 32108   0.396E-01    0.340E-01
DAV:   8    -0.410859878029E+03    0.42948E-04   -0.45526E-04 34500   0.162E-01    0.212E-01
DAV:   9    -0.410859906506E+03   -0.28477E-04   -0.13263E-04 36768   0.717E-02    0.716E-02
DAV:  10    -0.410859904098E+03    0.24085E-05   -0.45515E-05 31040   0.598E-02    0.392E-02
DAV:  11    -0.410859897649E+03    0.64489E-05   -0.14288E-05 25040   0.273E-02    0.244E-02
DAV:  12    -0.410859895993E+03    0.16552E-05   -0.24976E-06 15384   0.139E-02
   1 F= -.41085990E+03 E0= -.41084056E+03  d E =-.386729E-01

The lowest states of the two searches for GdTc4Pt11, in the potential:
group  atoms  Å³/atom  meV/atom
P4mm      16    15.34       0.0
P4mm      16    15.34       0.0
Cm        32    15.36       3.6
Pm        32    15.35       4.8
Amm2      32    15.36       5.8
Pm        32    15.35       6.7
Pm        32    15.35       7.0
Cm        32    15.35       9.1
Cm        32    15.37       9.3
Cm        32    15.36       9.5
Imm2      32    15.38       9.8
Cm        32    15.37      17.0

The lowest of them:
P4mm; a 3.907, b 3.907, c 16.073, α 90.0, β 90.0, γ 90.0
Gd 1b 0.500 0.500 0.625
Tc 1b 0.500 0.500 0.885
Tc 1a 0.000 0.000 0.882
Tc 2c 0.500 0.000 0.247
Pt 1b 0.500 0.500 0.130
Pt 1a 0.000 0.000 0.365
Pt 1a 0.000 0.000 0.626
Pt 2c 0.500 0.000 0.000
Pt 2c 0.000 0.500 0.491
Pt 1b 0.500 0.500 0.362
Pt 1a 0.000 0.000 0.131
Pt 2c 0.000 0.500 0.766
Gd has 16 neighbours at 2.76–3.91 Å; Tc has 12 neighbours at 2.69–2.76 Å; Pt has 4 to 12 neighbours at 2.69–2.99 Å, not counting longer bonds.

The lowest states of the two searches for GdTc3Pt12, in the potential:
group  atoms  Å³/atom  meV/atom
Pmm2      32    15.38       0.0
Pm        32    15.42       3.4
Pm        32    15.41       4.3
Pm        32    15.42       5.9
Pm        32    15.41       6.6
Cm        32    15.42       6.8
Pm        32    15.41       6.8
P4mm      32    15.39       8.5
Pm        32    15.42       9.4
Pmm2      32    15.39       9.5
Imm2      32    15.39       9.9
P4mm      32    15.39      10.0

The lowest of them:
Pmm2; a 3.917, b 3.934, c 31.931, α 90.0, β 90.0, γ 90.0
Gd 1d 0.500 0.500 0.151
Gd 1d 0.500 0.500 0.016
Tc 1d 0.500 0.500 0.642
Tc 1b 0.000 0.500 0.587
Tc 1b 0.000 0.500 0.826
Tc 1c 0.500 0.000 0.827
Tc 1b 0.000 0.500 0.341
Tc 1c 0.500 0.000 0.340
Pt 1a 0.000 0.000 0.525
Pt 1a 0.000 0.000 0.643
Pt 1a 0.000 0.000 0.768
Pt 1a 0.000 0.000 0.886
Pt 1b 0.000 0.500 0.705
Pt 1b 0.000 0.500 0.949
Pt 1c 0.500 0.000 0.704
Pt 1c 0.500 0.000 0.949
Pt 1c 0.500 0.000 0.585
Pt 1d 0.500 0.500 0.769
Pt 1d 0.500 0.500 0.884
Pt 1d 0.500 0.500 0.524
Pt 1a 0.000 0.000 0.016
Pt 1a 0.000 0.000 0.151
Pt 1a 0.000 0.000 0.281
Pt 1a 0.000 0.000 0.399
Pt 1b 0.000 0.500 0.083
Pt 1b 0.000 0.500 0.218
Pt 1b 0.000 0.500 0.462
Pt 1c 0.500 0.000 0.218
Pt 1c 0.500 0.000 0.463
Pt 1c 0.500 0.000 0.083
Pt 1d 0.500 0.500 0.283
Pt 1d 0.500 0.500 0.399
Gd has 14 neighbours at 2.78–3.92 Å; Tc has 12 neighbours at 2.64–2.80 Å; Pt has 4 to 12 neighbours at 2.67–2.92 Å, not counting longer bonds.

The lowest states of the two searches for GdTc3Pt10, in the potential:
group  atoms  Å³/atom  meV/atom
Cmm2      28    15.48       0.0
Cm        28    15.47       2.2
Cm        28    15.48       5.7
Cm        28    15.48       6.7
Cmc21     28    15.48       6.7
Amm2      28    15.48       7.1
P2/m      28    15.45       8.8
Amm2      28    15.48      13.6
Pm        28    15.48      13.8
Pm        28    15.48      14.1
Pm        28    15.48      14.9
Pm        28    15.46      15.4

The lowest of them:
Cmm2; a 3.915, b 27.947, c 7.922, α 90.0, β 90.0, γ 90.0
Gd 2a 0.000 0.000 0.001
Gd 2a 0.000 0.000 0.500
Tc 4e 0.000 0.851 0.493
Tc 4e 0.500 0.788 0.499
Tc 4e 0.500 0.853 0.263
Pt 4e 0.500 0.649 0.006
Pt 4e 0.000 0.716 0.005
Pt 4e 0.500 0.922 0.500
Pt 4e 0.000 0.921 0.253
Pt 4e 0.000 0.578 0.003
Pt 4e 0.500 0.578 0.750
Pt 4e 0.000 0.785 0.261
Pt 2b 0.500 0.000 0.750
Pt 4e 0.500 0.715 0.739
Pt 4e 0.000 0.647 0.746
Pt 2b 0.500 0.000 0.251
Gd has 14 neighbours at 2.78–3.92 Å; Tc has 12 neighbours at 2.60–2.90 Å; Pt has 4 to 12 neighbours at 2.60–2.98 Å, not counting longer bonds.

The lowest states of the two searches for GdTc4Pt9, in the potential:
group  atoms  Å³/atom  meV/atom
Cm        28    15.44       0.0
Cm        28    15.43       0.0
Cm        28    15.44       0.8
P21/m     28    15.47       2.8
Cm        28    15.42       4.9
P1        28    15.44       5.4
P1        28    15.46       5.8
Pm        28    15.66       7.9
Amm2      14    15.45       9.3
Pm        28    15.47      11.7
Pm        28    15.70      17.2
Pm        28    15.68      17.2

The lowest of them:
Cm; a 25.593, b 3.920, c 8.803, α 90.0, β 101.8, γ 90.0
Gd 2a 0.570 0.500 0.638
Gd 2a 0.642 0.500 0.282
Tc 2a 0.920 0.000 0.341
Tc 2a 0.892 0.000 0.024
Tc 2a 0.858 0.500 0.220
Tc 2a 0.821 0.500 0.891
Tc 2a 0.921 0.500 0.854
Tc 2a 0.855 0.000 0.721
Tc 2a 0.824 0.000 0.386
Tc 2a 0.756 0.000 0.756
Pt 2a 0.566 0.000 0.131
Pt 2a 0.957 0.500 0.168
Pt 2a 0.790 0.000 0.071
Pt 2a 0.755 0.500 0.253
Pt 2a 0.720 0.500 0.929
Pt 2a 0.681 0.000 0.099
Pt 2a 0.605 0.500 0.958
Pt 2a 0.993 0.500 0.485
Pt 2a 0.529 0.000 0.820
Pt 2a 0.992 0.000 0.988
Pt 2a 0.958 0.000 0.671
Pt 2a 0.891 0.500 0.533
Pt 2a 0.790 0.500 0.577
Pt 2a 0.647 0.000 0.787
Pt 2a 0.685 0.500 0.615
Pt 2a 0.720 0.000 0.436
Pt 2a 0.605 0.000 0.459
Pt 2a 0.529 0.500 0.306
Gd has 14 neighbours at 2.78–3.92 Å; Tc has 12 neighbours at 2.55–2.89 Å; Pt has 2 to 12 neighbours at 2.66–2.99 Å, not counting longer bonds.

The lowest of them:
Amm2; a 3.956, b 7.884, c 24.034, α 90.0, β 90.0, γ 90.0
Gd 2a 0.000 0.000 0.211
Gd 2a 0.000 0.500 0.212
Tc 4d 0.000 0.761 0.464
Tc 2a 0.000 0.500 0.036
Tc 2b 0.500 0.000 0.463
Pt 4e 0.500 0.750 0.211
Pt 4d 0.000 0.250 0.300
Pt 2b 0.500 0.000 0.300
Pt 4e 0.500 0.743 0.041
Pt 2a 0.000 0.000 0.038
Pt 2b 0.500 0.000 0.121
Pt 4d 0.000 0.749 0.122
Pt 2a 0.000 0.000 0.385
Pt 4e 0.500 0.247 0.383
Pt 2b 0.500 0.500 0.462
Pt 2b 0.500 0.500 0.302
Pt 2b 0.500 0.500 0.122
Pt 2a 0.000 0.500 0.385
Gd has 14 or 16 neighbours at 2.79–3.96 Å; Tc has 12 neighbours at 2.56–2.87 Å; Pt has 4 to 12 neighbours at 2.67–2.94 Å, not counting longer bonds.

The lowest states of the two searches for GdTc3Pt14, in the potential:
group  atoms  Å³/atom  meV/atom
Cm        18    15.37       0.0
Cm        18    15.37       0.0
Cm        18    15.37       1.6
Cm        18    15.37       1.6
Cm        18    15.38       2.1
C2        36    15.38       4.4
Cm        36    15.38       5.7
Cm        36    15.39       5.9
Cm        18    15.38       6.5
P1        36    15.37       7.2
P1        36    15.38       8.1
P1        36    15.36       9.7

The lowest of them:
Cm; a 11.840, b 3.923, c 11.914, α 90.0, β 90.0, γ 90.0
Gd 2a 0.332 0.500 0.338
Tc 2a 0.490 0.500 0.835
Tc 2a 0.335 0.500 0.685
Tc 2a 0.340 0.000 0.834
Pt 2a 0.171 0.000 0.680
Pt 2a 0.163 0.000 0.339
Pt 2a 0.002 0.000 0.166
Pt 2a 0.000 0.000 0.514
Pt 2a 0.168 0.000 0.995
Pt 2a 0.164 0.500 0.164
Pt 2a 0.166 0.500 0.836
Pt 2a 0.165 0.500 0.515
Pt 2a 0.334 0.500 0.996
Pt 2a 0.495 0.000 0.677
Pt 2a 0.002 0.500 0.340
Pt 2a 0.334 0.000 0.164
Pt 2a 0.332 0.000 0.515
Pt 2a 0.498 0.000 0.995
Gd has 14 neighbours at 2.81–3.92 Å; Tc has 12 neighbours at 2.56–2.86 Å; Pt has 4 to 12 neighbours at 2.61–2.90 Å, not counting longer bonds.

The lowest states of the two searches for GdTc6Pt13, in the potential:
group  atoms  Å³/atom  meV/atom
Imm2      20    15.20       0.0
Imm2      20    15.20       0.3
Imm2      20    15.20       2.2
Imm2      20    15.20       2.3
Cm        40    15.21       2.5
Pm        40    15.18       4.2
Cm        20    15.20       4.6
Cm        40    15.18       5.2
Imm2      20    15.21       6.1
Cm        40    15.20       6.8
Cm        40    15.18       6.9
Pmm2      20    15.18      10.4

The lowest of them:
Imm2; a 3.906, b 3.916, c 39.746, α 90.0, β 90.0, γ 90.0
Gd 2a 0.000 0.000 0.712
Tc 2a 0.500 0.500 0.816
Tc 2b 0.500 0.000 0.558
Tc 2a 0.500 0.500 0.514
Tc 2b 0.000 0.500 0.558
Tc 2a 0.000 0.000 0.818
Tc 2b 0.500 0.000 0.861
Pt 2a 0.500 0.500 0.712
Pt 2b 0.000 0.500 0.658
Pt 2b 0.000 0.500 0.769
Pt 2a 0.000 0.000 0.605
Pt 2b 0.500 0.000 0.658
Pt 2b 0.500 0.000 0.963
Pt 2a 0.500 0.500 0.607
Pt 2a 0.500 0.500 0.912
Pt 2b 0.000 0.500 0.863
Pt 2b 0.000 0.500 0.962
Pt 2a 0.000 0.000 0.512
Pt 2b 0.500 0.000 0.768
Pt 2a 0.000 0.000 0.912
Gd has 16 neighbours at 2.77–3.92 Å; Tc has 12 neighbours at 2.59–2.84 Å; Pt has 4 to 12 neighbours at 2.66–2.99 Å, not counting longer bonds.

The lowest states of the two searches for GdTc6Pt15, in the potential:
group  atoms  Å³/atom  meV/atom
C2/m      22    15.21       0.0
Cm        22    15.20       5.5
P1        44    15.21       7.3
Cm        22    15.20       8.8
Cm        22    15.22      10.5
Cm        22    15.22      10.7
Pm        44    15.25      18.9
Pm        22    15.25      19.7
Pm        22    15.26      19.8
Pm        44    15.25      19.9
Pm        22    15.25      20.7
P1        44    15.25      21.1

The lowest of them:
C2/m; a 19.846, b 3.892, c 8.814, α 90.0, β 100.6, γ 90.0
Gd 2d 0.000 0.500 0.500
Tc 4i 0.311 0.000 0.217
Tc 4i 0.314 0.500 0.734
Tc 4i 0.271 0.000 0.902
Pt 4i 0.096 0.000 0.647
Pt 4i 0.046 0.500 0.827
Pt 4i 0.451 0.500 0.690
Pt 2a 0.000 0.000 0.000
Pt 4i 0.403 0.000 0.860
Pt 4i 0.359 0.500 0.043
Pt 4i 0.360 0.000 0.545
Pt 4i 0.274 0.500 0.405
Gd has 14 neighbours at 2.85–3.89 Å; Tc has 12 neighbours at 2.58–2.93 Å; Pt has 6 to 12 neighbours at 2.69–2.93 Å, not counting longer bonds.
